# A comparison of methods: MgCu2Se3O8 (part 1 of 2)

The nominal charges in MgCu2Se3O8 are Mg +2, Cu +1, Se +4 and O -2.

VASP's OUTCAR for polymorph S1, relaxed in r2SCAN+D3(BJ)
  FREE ENERGIE OF THE ION-ELECTRON SYSTEM (eV)
  ---------------------------------------------------
  free  energy   TOTEN  =      -531.21061572 eV
  energy  without entropy=     -531.21061572  energy(sigma->0) =     -531.21061572
 Edisp (eV)   -5.16499
  in kB      -3.49654    -3.54314    -3.38105     0.07664     0.01279     0.04010
  external pressure =       -3.47 kB  Pullay stress =        0.00 kB
 VOLUME and BASIS-vectors are now :
 -----------------------------------------------------------------------------
  energy-cutoff  :      600.00
  volume of cell :      763.02
      direct lattice vectors                 reciprocal lattice vectors
     8.200251531 -0.000934892 -0.003633834     0.121941465 -0.000565303 -0.013425571
     0.038608014  8.367708283 -0.001666464     0.000004928  0.119503103 -0.019624643
     1.232658735  1.825910169 11.119081342     0.000039853  0.000017726  0.089928159
  length of vectors
     8.200252389  8.367797516 11.335226746     0.122679609  0.121103750  0.089928169

VASP's OUTCAR for polymorph S1, relaxed in r2SCAN+D4
  FREE ENERGIE OF THE ION-ELECTRON SYSTEM (eV)
  ---------------------------------------------------
  free  energy   TOTEN  =      -530.95449261 eV
  energy  without entropy=     -530.95449261  energy(sigma->0) =     -530.95449261
  Edisp (eV):   -4.88950
  in kB      -2.31779    -2.45524    -2.12711     0.07050     0.06249     0.13201
  external pressure =       -2.30 kB  Pullay stress =        0.00 kB
 VOLUME and BASIS-vectors are now :
 -----------------------------------------------------------------------------
  energy-cutoff  :      600.00
  volume of cell :      765.78
      direct lattice vectors                 reciprocal lattice vectors
     8.212874666 -0.010614394 -0.003977102     0.121753009 -0.000421469 -0.013407406
     0.028777675  8.376814378 -0.001998743     0.000144786  0.119371949 -0.019600683
     1.231937344  1.826009919 11.129853672     0.000043533  0.000021287  0.089840130
  length of vectors
     8.212882488  8.376864048 11.345731559     0.122489720  0.120970533  0.089840143

VASP's OUTCAR for polymorph S1, relaxed in r2SCAN+rVV10
  FREE ENERGIE OF THE ION-ELECTRON SYSTEM (eV)
  ---------------------------------------------------
  free  energy   TOTEN  =      -514.95137779 eV
  energy  without entropy=     -514.95137779  energy(sigma->0) =     -514.95137779
  in kB      -3.84652    -3.47426    -3.27837    -0.04074     0.21058    -0.04154
  external pressure =       -3.53 kB  Pullay stress =        0.00 kB
 VOLUME and BASIS-vectors are now :
 -----------------------------------------------------------------------------
  energy-cutoff  :      600.00
  volume of cell :      761.87
      direct lattice vectors                 reciprocal lattice vectors
     8.189564210  0.155107600  0.003127294     0.122069840  0.001669101  0.013532400
    -0.119002568  8.369357897  0.041184229    -0.002268211  0.119351586  0.020249068
    -1.204757217 -1.906576237 11.102745544    -0.000025970 -0.000443190  0.089988889
  length of vectors
     8.191033518  8.370305213 11.329493877     0.122828977  0.121078365  0.089989984

VASP's OUTCAR for polymorph S2, relaxed in r2SCAN+D3(BJ)
  FREE ENERGIE OF THE ION-ELECTRON SYSTEM (eV)
  ---------------------------------------------------
  free  energy   TOTEN  =      -531.40073466 eV
  energy  without entropy=     -531.40073466  energy(sigma->0) =     -531.40073466
 Edisp (eV)   -5.21021
  in kB      -4.22192    -4.36446    -4.37557     0.10948     0.04483     0.03277
  external pressure =       -4.32 kB  Pullay stress =        0.00 kB
 VOLUME and BASIS-vectors are now :
 -----------------------------------------------------------------------------
  energy-cutoff  :      600.00
  volume of cell :      756.21
      direct lattice vectors                 reciprocal lattice vectors
     6.821522706 -0.005207533 -0.002707572     0.146601747  0.008709275  0.000661913
    -0.548156796  9.226989225  0.000535560     0.000084869  0.108382444  0.005365898
    -0.018910210 -0.594826420 12.014828532     0.000033033 -0.000002868  0.083230394
  length of vectors
     6.821525231  9.243257344 12.029558625     0.146861710  0.108515226  0.083230401

VASP's OUTCAR for polymorph S2, relaxed in r2SCAN+D4
  FREE ENERGIE OF THE ION-ELECTRON SYSTEM (eV)
  ---------------------------------------------------
  free  energy   TOTEN  =      -531.13715867 eV
  energy  without entropy=     -531.13715867  energy(sigma->0) =     -531.13715867
  Edisp (eV):   -4.93993
  in kB      -2.99173    -2.94426    -3.03482     0.09695     0.07313     0.10546
  external pressure =       -2.99 kB  Pullay stress =        0.00 kB
 VOLUME and BASIS-vectors are now :
 -----------------------------------------------------------------------------
  energy-cutoff  :      600.00
  volume of cell :      757.27
      direct lattice vectors                 reciprocal lattice vectors
     6.831425485 -0.006123083 -0.004586626     0.146390630  0.008730538  0.000702607
    -0.550183630  9.225273159  0.000185726     0.000100770  0.108403776  0.005370982
    -0.022168095 -0.595358559 12.016675630     0.000055874  0.000001657  0.083217876
  length of vectors
     6.831429769  9.241664727 12.031435344     0.146652421  0.108536797  0.083217895

VASP's OUTCAR for polymorph S2, relaxed in r2SCAN+rVV10
  FREE ENERGIE OF THE ION-ELECTRON SYSTEM (eV)
  ---------------------------------------------------
  free  energy   TOTEN  =      -515.13703615 eV
  energy  without entropy=     -515.13703615  energy(sigma->0) =     -515.13703615
  in kB      -4.30445    -4.22999    -4.27061     0.21879     0.10629     0.12071
  external pressure =       -4.27 kB  Pullay stress =        0.00 kB
 VOLUME and BASIS-vectors are now :
 -----------------------------------------------------------------------------
  energy-cutoff  :      600.00
  volume of cell :      753.73
      direct lattice vectors                 reciprocal lattice vectors
     6.803489471  0.022303021  0.044175205     0.146943617  0.009081880  0.001541473
    -0.569786709  9.222763412 -0.021740480    -0.000388893  0.108415504  0.005157617
    -0.090657145 -0.571684610 12.010241178    -0.000541181  0.000162845  0.083265941
  length of vectors
     6.803669441  9.240373071 12.024181268     0.147232073  0.108538812  0.083267859

VASP's OUTCAR for polymorph S12, relaxed in r2SCAN+D3(BJ)
  FREE ENERGIE OF THE ION-ELECTRON SYSTEM (eV)
  ---------------------------------------------------
  free  energy   TOTEN  =      -531.04499058 eV
  energy  without entropy=     -531.04499058  energy(sigma->0) =     -531.04499058
 Edisp (eV)   -5.10144
  in kB      -4.49398    -4.28994    -4.39987    -0.13614     0.06317     0.02316
  external pressure =       -4.39 kB  Pullay stress =        0.00 kB
 VOLUME and BASIS-vectors are now :
 -----------------------------------------------------------------------------
  energy-cutoff  :      600.00
  volume of cell :      772.11
      direct lattice vectors                 reciprocal lattice vectors
     8.254359993 -0.007714764  0.008856408     0.121168542  0.056543673  0.030199425
    -3.554570499  7.621619581 -0.008352659     0.000079697  0.131286806  0.040083683
    -1.311278346 -3.748183238 12.279099153    -0.000087340  0.000048523  0.081444684
  length of vectors
     8.254368349  8.409763745 12.905216174     0.137080297  0.137269565  0.081444745

VASP's OUTCAR for polymorph S12, relaxed in r2SCAN+D4
  FREE ENERGIE OF THE ION-ELECTRON SYSTEM (eV)
  ---------------------------------------------------
  free  energy   TOTEN  =      -530.79488873 eV
  energy  without entropy=     -530.79488873  energy(sigma->0) =     -530.79488873
  Edisp (eV):   -4.84737
  in kB      -2.73590    -2.68896    -2.55103     0.04562     0.03881     0.06228
  external pressure =       -2.66 kB  Pullay stress =        0.00 kB
 VOLUME and BASIS-vectors are now :
 -----------------------------------------------------------------------------
  energy-cutoff  :      600.00
  volume of cell :      772.57
      direct lattice vectors                 reciprocal lattice vectors
     8.244966385 -0.014472982  0.001781884     0.121378856  0.056553697  0.030254474
    -3.556782009  7.634133779 -0.000672937     0.000221483  0.131097346  0.039984508
    -1.317245510 -3.744335074 12.283860882    -0.000017595 -0.000001022  0.081405432
  length of vectors
     8.244979280  8.422036409 12.909237740     0.137282485  0.137059564  0.081405434

VASP's OUTCAR for polymorph S12, relaxed in r2SCAN+rVV10
  FREE ENERGIE OF THE ION-ELECTRON SYSTEM (eV)
  ---------------------------------------------------
  free  energy   TOTEN  =      -514.78236718 eV
  energy  without entropy=     -514.78236718  energy(sigma->0) =     -514.78236718
  in kB      -5.02249    -4.84380    -4.72663    -0.10078     0.05787     0.05514
  external pressure =       -4.86 kB  Pullay stress =        0.00 kB
 VOLUME and BASIS-vectors are now :
 -----------------------------------------------------------------------------
  energy-cutoff  :      600.00
  volume of cell :      770.87
      direct lattice vectors                 reciprocal lattice vectors
     8.237441214  0.078517377  0.119787677     0.120378435  0.057352102  0.032445605
    -3.613555720  7.583087769  0.002717210    -0.001843480  0.130979270  0.040917508
    -1.466967466 -3.843105944 12.235908516    -0.001178077 -0.000590555  0.081399941
  length of vectors
     8.238686292  8.400060264 12.908869588     0.137233190  0.137234143  0.081410608

VASP's OUTCAR for polymorph S4, relaxed in r2SCAN+D3(BJ)
  FREE ENERGIE OF THE ION-ELECTRON SYSTEM (eV)
  ---------------------------------------------------
  free  energy   TOTEN  =      -531.27638642 eV
  energy  without entropy=     -531.27638642  energy(sigma->0) =     -531.27638642
 Edisp (eV)   -5.25235
  in kB      -3.29646    -3.28885    -3.45634    -0.00757    -0.05196    -0.01861
  external pressure =       -3.35 kB  Pullay stress =        0.00 kB
 VOLUME and BASIS-vectors are now :
 -----------------------------------------------------------------------------
  energy-cutoff  :      600.00
  volume of cell :      750.80
      direct lattice vectors                 reciprocal lattice vectors
     6.806098891 -0.001862608 -0.000615437     0.146925010 -0.007495888  0.000179997
     0.465372320  9.121638959 -0.000262689     0.000029734  0.109627819 -0.002960314
     0.001845079  0.326561768 12.093415352     0.000007478  0.000002000  0.082689571
  length of vectors
     6.806099174  9.133502546 12.097823807     0.147116210  0.109667785  0.082689572

VASP's OUTCAR for polymorph S4, relaxed in r2SCAN+D4
  FREE ENERGIE OF THE ION-ELECTRON SYSTEM (eV)
  ---------------------------------------------------
  free  energy   TOTEN  =      -531.01774323 eV
  energy  without entropy=     -531.01774323  energy(sigma->0) =     -531.01774323
  Edisp (eV):   -4.97594
  in kB      -4.04519    -3.90281    -4.23813    -0.05993    -0.02622     0.06236
  external pressure =       -4.06 kB  Pullay stress =        0.00 kB
 VOLUME and BASIS-vectors are now :
 -----------------------------------------------------------------------------
  energy-cutoff  :      600.00
  volume of cell :      753.36
      direct lattice vectors                 reciprocal lattice vectors
     6.821693082  0.000534961 -0.002947950     0.146591865 -0.007546912  0.000229462
     0.469663603  9.122750432 -0.001168997    -0.000009870  0.109616195 -0.002948402
    -0.002185782  0.325607558 12.105499544     0.000035697  0.000008748  0.082606854
  length of vectors
     6.821693739  9.134832276 12.109877962     0.146786183  0.109655840  0.082606862

VASP's OUTCAR for polymorph S4, relaxed in r2SCAN+rVV10
  FREE ENERGIE OF THE ION-ELECTRON SYSTEM (eV)
  ---------------------------------------------------
  free  energy   TOTEN  =      -515.01891223 eV
  energy  without entropy=     -515.01891223  energy(sigma->0) =     -515.01891223
  in kB      -4.17177    -4.05453    -4.36130     0.02853     0.01804     0.03860
  external pressure =       -4.20 kB  Pullay stress =        0.00 kB
 VOLUME and BASIS-vectors are now :
 -----------------------------------------------------------------------------
  energy-cutoff  :      600.00
  volume of cell :      750.14
      direct lattice vectors                 reciprocal lattice vectors
     6.795131109 -0.008799087  0.014294456     0.147172721  0.007343912  0.000467863
    -0.455283395  9.124641900 -0.011268052     0.000135957  0.109603630  0.002838012
    -0.022832230 -0.313267902 12.099458392    -0.000173745  0.000093396  0.082650418
  length of vectors
     6.795151841  9.136000205 12.103534668     0.147356580  0.109640451  0.082650653

VASP's OUTCAR for polymorph S5, relaxed in r2SCAN+D3(BJ)
  FREE ENERGIE OF THE ION-ELECTRON SYSTEM (eV)
  ---------------------------------------------------
  free  energy   TOTEN  =      -531.16292718 eV
  energy  without entropy=     -531.16292718  energy(sigma->0) =     -531.16292718
 Edisp (eV)   -5.19829
  in kB      -2.30608    -1.89480    -2.51584    -0.03712     0.10163    -0.03790
  external pressure =       -2.24 kB  Pullay stress =        0.00 kB
 VOLUME and BASIS-vectors are now :
 -----------------------------------------------------------------------------
  energy-cutoff  :      600.00
  volume of cell :      758.35
      direct lattice vectors                 reciprocal lattice vectors
     6.829898029 -0.005657119 -0.000549214     0.146420493  0.006473022  0.000761057
    -0.408084356  9.230829091  0.000729472     0.000089890  0.108336451  0.001940462
    -0.053000618 -0.215412611 12.028993961     0.000006680 -0.000006274  0.083132389
  length of vectors
     6.829900394  9.239845187 12.031039330     0.146565480  0.108353866  0.083132389

VASP's OUTCAR for polymorph S5, relaxed in r2SCAN+D4
  FREE ENERGIE OF THE ION-ELECTRON SYSTEM (eV)
  ---------------------------------------------------
  free  energy   TOTEN  =      -530.91355973 eV
  energy  without entropy=     -530.91355973  energy(sigma->0) =     -530.91355973
  Edisp (eV):   -4.93704
  in kB      -2.51047    -2.41871    -2.68843    -0.01530     0.02696     0.02680
  external pressure =       -2.54 kB  Pullay stress =        0.00 kB
 VOLUME and BASIS-vectors are now :
 -----------------------------------------------------------------------------
  energy-cutoff  :      600.00
  volume of cell :      759.94
      direct lattice vectors                 reciprocal lattice vectors
     6.838680418 -0.006872876 -0.003699757     0.146234019  0.006498409  0.000827603
    -0.410245516  9.231576279  0.001564195     0.000109915  0.108328420  0.001931450
    -0.058592628 -0.214571487 12.037911976     0.000044930 -0.000012079  0.083070888
  length of vectors
     6.838684872  9.240687444 12.039966726     0.146380677  0.108345693  0.083070901

VASP's OUTCAR for polymorph S5, relaxed in r2SCAN+rVV10
  FREE ENERGIE OF THE ION-ELECTRON SYSTEM (eV)
  ---------------------------------------------------
  free  energy   TOTEN  =      -514.90019442 eV
  energy  without entropy=     -514.90019442  energy(sigma->0) =     -514.90019442
  in kB      -2.79184    -2.70323    -2.93256     0.05145     0.00620    -0.00935
  external pressure =       -2.81 kB  Pullay stress =        0.00 kB
 VOLUME and BASIS-vectors are now :
 -----------------------------------------------------------------------------
  energy-cutoff  :      600.00
  volume of cell :      755.94
      direct lattice vectors                 reciprocal lattice vectors
     6.812192780 -0.006454460  0.026994042     0.146796220  0.006216461  0.001332682
    -0.390654342  9.224890626  0.000304795     0.000094904  0.108406323  0.001970716
    -0.099949984 -0.218591694 12.029232837    -0.000329419 -0.000016697  0.083127780
  length of vectors
     6.812249321  9.233158613 12.031633928     0.146933831  0.108424276  0.083128435

VASP's OUTCAR for polymorph S6, relaxed in r2SCAN+D3(BJ)
  FREE ENERGIE OF THE ION-ELECTRON SYSTEM (eV)
  ---------------------------------------------------
  free  energy   TOTEN  =      -531.16634723 eV
  energy  without entropy=     -531.16634723  energy(sigma->0) =     -531.16634723
 Edisp (eV)   -5.26228
  in kB      -3.66999    -3.84545    -3.80266     0.04534    -0.08061     0.00574
  external pressure =       -3.77 kB  Pullay stress =        0.00 kB
 VOLUME and BASIS-vectors are now :
 -----------------------------------------------------------------------------
  energy-cutoff  :      600.00
  volume of cell :      750.18
      direct lattice vectors                 reciprocal lattice vectors
     6.826276682 -0.003429372  0.002470305     0.146497235  0.009387372  0.000620554
    -0.586298871  9.149523666  0.001902274     0.000053290  0.109297792  0.004473403
    -0.019378299 -0.491596123 12.011303841    -0.000030138 -0.000019241  0.083254072
  length of vectors
     6.826277990  9.168289551 12.021375222     0.146799005  0.109389312  0.083254080

VASP's OUTCAR for polymorph S6, relaxed in r2SCAN+D4
  FREE ENERGIE OF THE ION-ELECTRON SYSTEM (eV)
  ---------------------------------------------------
  free  energy   TOTEN  =      -530.90387307 eV
  energy  without entropy=     -530.90387307  energy(sigma->0) =     -530.90387307
  Edisp (eV):   -4.97982
  in kB      -4.17853    -4.39784    -4.38501     0.06087    -0.06433    -0.05445
  external pressure =       -4.32 kB  Pullay stress =        0.00 kB
 VOLUME and BASIS-vectors are now :
 -----------------------------------------------------------------------------
  energy-cutoff  :      600.00
  volume of cell :      753.01
      direct lattice vectors                 reciprocal lattice vectors
     6.839674982 -0.003451339 -0.003703172     0.146210921  0.009383180  0.000754497
    -0.587470085  9.154086139  0.000143536     0.000057559  0.109244457  0.004494879
    -0.030307209 -0.494842840 12.027149299     0.000045018  0.000001585  0.083145401
  length of vectors
     6.839676855  9.172917429 12.037363010     0.146513640  0.109336904  0.083145413

VASP's OUTCAR for polymorph S6, relaxed in r2SCAN+rVV10
  FREE ENERGIE OF THE ION-ELECTRON SYSTEM (eV)
  ---------------------------------------------------
  free  energy   TOTEN  =      -514.90456922 eV
  energy  without entropy=     -514.90456922  energy(sigma->0) =     -514.90456922
  in kB      -3.99960    -4.30463    -4.12239    -0.01192    -0.01212    -0.04551
  external pressure =       -4.14 kB  Pullay stress =        0.00 kB
 VOLUME and BASIS-vectors are now :
 -----------------------------------------------------------------------------
  energy-cutoff  :      600.00
  volume of cell :      749.59
      direct lattice vectors                 reciprocal lattice vectors
     6.816283178  0.010096858  0.046702719     0.146681991  0.009530338  0.001665534
    -0.594297031  9.150152468 -0.018839078    -0.000191474  0.109284253  0.004319044
    -0.105583078 -0.475122796 12.017294928    -0.000570349  0.000134283  0.083213701
  length of vectors
     6.816450650  9.169451132 12.027147078     0.147000707  0.109369734  0.083215763

VASP's OUTCAR for polymorph S7, relaxed in r2SCAN+D3(BJ)
  FREE ENERGIE OF THE ION-ELECTRON SYSTEM (eV)
  ---------------------------------------------------
  free  energy   TOTEN  =      -531.05446178 eV
  energy  without entropy=     -531.05446178  energy(sigma->0) =     -531.05446178
 Edisp (eV)   -5.22343
  in kB      -3.39794    -3.33838    -3.73614     0.03265    -0.03006     0.01598
  external pressure =       -3.49 kB  Pullay stress =        0.00 kB
 VOLUME and BASIS-vectors are now :
 -----------------------------------------------------------------------------
  energy-cutoff  :      600.00
  volume of cell :      755.07
      direct lattice vectors                 reciprocal lattice vectors
     6.832141714 -0.001252806 -0.000174061     0.146366149 -0.004411667 -0.001162395
     0.274026876  9.091696333 -0.001100911     0.000020145  0.109989754 -0.000938471
     0.099663620  0.103699703 12.155844396     0.000002098  0.000009898  0.082264854
  length of vectors
     6.832141832  9.095825094 12.156695252     0.146437234  0.109993760  0.082264855

VASP's OUTCAR for polymorph S7, relaxed in r2SCAN+D4
  FREE ENERGIE OF THE ION-ELECTRON SYSTEM (eV)
  ---------------------------------------------------
  free  energy   TOTEN  =      -530.80575661 eV
  energy  without entropy=     -530.80575661  energy(sigma->0) =     -530.80575661
  Edisp (eV):   -4.96160
  in kB      -3.53997    -3.62646    -3.95536     0.00178    -0.05782     0.03803
  external pressure =       -3.71 kB  Pullay stress =        0.00 kB
 VOLUME and BASIS-vectors are now :
 -----------------------------------------------------------------------------
  energy-cutoff  :      600.00
  volume of cell :      757.06
      direct lattice vectors                 reciprocal lattice vectors
     6.842714957 -0.003538499 -0.000699209     0.146138450 -0.004362467 -0.001149986
     0.271409885  9.092259940 -0.001099727     0.000056778  0.109981849 -0.000937798
     0.098847750  0.103703769 12.168019569     0.000008403  0.000009689  0.082182491
  length of vectors
     6.842715907  9.096309985 12.168862953     0.146208072  0.109985862  0.082182492

VASP's OUTCAR for polymorph S7, relaxed in r2SCAN+rVV10
  FREE ENERGIE OF THE ION-ELECTRON SYSTEM (eV)
  ---------------------------------------------------
  free  energy   TOTEN  =      -514.79743569 eV
  energy  without entropy=     -514.79743569  energy(sigma->0) =     -514.79743569
  in kB      -5.26543    -5.03460    -5.53460    -0.05447    -0.03489    -0.04953
  external pressure =       -5.28 kB  Pullay stress =        0.00 kB
 VOLUME and BASIS-vectors are now :
 -----------------------------------------------------------------------------
  energy-cutoff  :      600.00
  volume of cell :      756.06
      direct lattice vectors                 reciprocal lattice vectors
     6.830933704  0.038006510 -0.000621095     0.146412906 -0.003620119 -0.001183422
     0.225036691  9.097662662  0.011541776    -0.000611736  0.109934503 -0.000811000
     0.100582107  0.090322369 12.167709264     0.000008054 -0.000104464  0.082185447
  length of vectors
     6.831039463  9.100452771 12.168460200     0.146462435  0.109939196  0.082185514

VASP's OUTCAR for polymorph S9, relaxed in r2SCAN+D3(BJ)
  FREE ENERGIE OF THE ION-ELECTRON SYSTEM (eV)
  ---------------------------------------------------
  free  energy   TOTEN  =      -530.87943677 eV
  energy  without entropy=     -530.87943677  energy(sigma->0) =     -530.87943677
 Edisp (eV)   -5.18303
  in kB      -3.10347    -2.90933    -3.78107     0.00000     0.00000     0.00000
  external pressure =       -3.26 kB  Pullay stress =        0.00 kB
 VOLUME and BASIS-vectors are now :
 -----------------------------------------------------------------------------
  energy-cutoff  :      600.00
  volume of cell :      760.28
      direct lattice vectors                 reciprocal lattice vectors
     6.829420296  0.000000000  0.000000000     0.146425312  0.000000000  0.000000000
     0.000000000  9.175851491  0.000000000     0.000000000  0.108981712  0.000000000
     0.000000000  0.000000000 12.132307605     0.000000000  0.000000000  0.082424550
  length of vectors
     6.829420296  9.175851491 12.132307605     0.146425312  0.108981712  0.082424550

VASP's OUTCAR for polymorph S9, relaxed in r2SCAN+D4
  FREE ENERGIE OF THE ION-ELECTRON SYSTEM (eV)
  ---------------------------------------------------
  free  energy   TOTEN  =      -530.64251253 eV
  energy  without entropy=     -530.64251253  energy(sigma->0) =     -530.64251253
  Edisp (eV):   -4.92388
  in kB      -3.72692    -3.65286    -4.44317     0.00000     0.00000     0.00000
  external pressure =       -3.94 kB  Pullay stress =        0.00 kB
 VOLUME and BASIS-vectors are now :
 -----------------------------------------------------------------------------
  energy-cutoff  :      600.00
  volume of cell :      763.38
      direct lattice vectors                 reciprocal lattice vectors
     6.847490095  0.000000000  0.000000000     0.146038912  0.000000000  0.000000000
     0.000000000  9.175370511  0.000000000     0.000000000  0.108987424  0.000000000
     0.000000000  0.000000000 12.150266258     0.000000000  0.000000000  0.082302723
  length of vectors
     6.847490095  9.175370511 12.150266258     0.146038912  0.108987424  0.082302723

VASP's OUTCAR for polymorph S9, relaxed in r2SCAN+rVV10
  FREE ENERGIE OF THE ION-ELECTRON SYSTEM (eV)
  ---------------------------------------------------
  free  energy   TOTEN  =      -514.62373900 eV
  energy  without entropy=     -514.62373900  energy(sigma->0) =     -514.62373900
  in kB      -2.53704    -2.48526    -2.82052     0.00000     0.00000     0.00000
  external pressure =       -2.61 kB  Pullay stress =        0.00 kB
 VOLUME and BASIS-vectors are now :
 -----------------------------------------------------------------------------
  energy-cutoff  :      600.00
  volume of cell :      758.74
      direct lattice vectors                 reciprocal lattice vectors
     6.812432840  0.000000000  0.000000000     0.146790438  0.000000000  0.000000000
     0.000000000  9.177838607  0.000000000     0.000000000  0.108958116  0.000000000
     0.000000000  0.000000000 12.135347019     0.000000000  0.000000000  0.082403906
  length of vectors
     6.812432840  9.177838607 12.135347019     0.146790438  0.108958116  0.082403906

VASP's OUTCAR for polymorph S8, relaxed in r2SCAN+D3(BJ)
  FREE ENERGIE OF THE ION-ELECTRON SYSTEM (eV)
  ---------------------------------------------------
  free  energy   TOTEN  =      -531.10906984 eV
  energy  without entropy=     -531.10906984  energy(sigma->0) =     -531.10906984
 Edisp (eV)   -5.28015
  in kB      -3.82384    -4.04508    -3.81327     0.00000     0.00000    -0.05096
  external pressure =       -3.89 kB  Pullay stress =        0.00 kB
 VOLUME and BASIS-vectors are now :
 -----------------------------------------------------------------------------
  energy-cutoff  :      600.00
  volume of cell :      747.50
      direct lattice vectors                 reciprocal lattice vectors
     0.000000000 -6.816282435  0.000000000    -0.000000000 -0.146707536  0.000000000
    -9.036321078  0.000000000  0.000809249    -0.110664378  0.000000000  0.001424134
    -0.156176708  0.000000000-12.135935939    -0.000007379 -0.000000000 -0.082399813
  length of vectors
     6.816282435  9.036321114 12.136940812     0.146707536  0.110673541  0.082399813

VASP's OUTCAR for polymorph S8, relaxed in r2SCAN+D4
  FREE ENERGIE OF THE ION-ELECTRON SYSTEM (eV)
  ---------------------------------------------------
  free  energy   TOTEN  =      -530.85277045 eV
  energy  without entropy=     -530.85277045  energy(sigma->0) =     -530.85277045
  Edisp (eV):   -5.00639
  in kB      -4.60939    -4.35497    -4.63988     0.00000     0.00000    -0.14158
  external pressure =       -4.53 kB  Pullay stress =        0.00 kB
 VOLUME and BASIS-vectors are now :
 -----------------------------------------------------------------------------
  energy-cutoff  :      600.00
  volume of cell :      749.96
      direct lattice vectors                 reciprocal lattice vectors
     0.000000000 -6.826093798  0.000000000    -0.000000000 -0.146496668  0.000000000
    -9.040173228  0.000000000  0.002826929    -0.110616912  0.000000000  0.001397431
    -0.153531976  0.000000000-12.153180619    -0.000025730 -0.000000000 -0.082282662
  length of vectors
     6.826093798  9.040173670 12.154150371     0.146496668  0.110625739  0.082282666

VASP's OUTCAR for polymorph S8, relaxed in r2SCAN+rVV10
  FREE ENERGIE OF THE ION-ELECTRON SYSTEM (eV)
  ---------------------------------------------------
  free  energy   TOTEN  =      -514.85069541 eV
  energy  without entropy=     -514.85069541  energy(sigma->0) =     -514.85069541
  in kB      -4.36189    -4.35402    -4.88494     0.00000     0.00000    -0.03246
  external pressure =       -4.53 kB  Pullay stress =        0.00 kB
 VOLUME and BASIS-vectors are now :
 -----------------------------------------------------------------------------
  energy-cutoff  :      600.00
  volume of cell :      747.45
      direct lattice vectors                 reciprocal lattice vectors
     0.000000000 -6.799559997  0.000000000     0.000000000 -0.147068340  0.000000000
    -9.043779016  0.000000000 -0.011069568    -0.110574833  0.000000000  0.001296471
    -0.142516256  0.000000000-12.155078433     0.000100700  0.000000000 -0.082271320
  length of vectors
     6.799559997  9.043785790 12.155913894     0.147068340  0.110582433  0.082271382

VASP's OUTCAR for polymorph S637, relaxed in r2SCAN+D3(BJ)
  FREE ENERGIE OF THE ION-ELECTRON SYSTEM (eV)
  ---------------------------------------------------
  free  energy   TOTEN  =      -132.61732073 eV
  energy  without entropy=     -132.61732073  energy(sigma->0) =     -132.61732073
 Edisp (eV)   -1.43593
  in kB      -3.69020    -3.64576    -3.57040    -0.00000     0.00000    -0.02425
  external pressure =       -3.64 kB  Pullay stress =        0.00 kB
 VOLUME and BASIS-vectors are now :
 -----------------------------------------------------------------------------
  energy-cutoff  :      600.00
  volume of cell :      171.59
      direct lattice vectors                 reciprocal lattice vectors
     4.726887639 -2.864828148  0.001105659     0.105764558 -0.174530539  0.056814722
     4.726887639  2.864828148  0.001105659     0.105801479  0.174530539 -0.101027883
     1.324044577  2.864828148  6.335734781    -0.000036921  0.000000000  0.157842605
  length of vectors
     5.527269515  5.527269515  7.078267413     0.211837115  0.227731190  0.157842610

VASP's OUTCAR for polymorph S637, relaxed in r2SCAN+D4
  FREE ENERGIE OF THE ION-ELECTRON SYSTEM (eV)
  ---------------------------------------------------
  free  energy   TOTEN  =      -132.53349257 eV
  energy  without entropy=     -132.53349257  energy(sigma->0) =     -132.53349257
  Edisp (eV):   -1.34939
  in kB      -3.24430    -3.09822    -3.00360     0.00000    -0.00000    -0.05267
  external pressure =       -3.12 kB  Pullay stress =        0.00 kB
 VOLUME and BASIS-vectors are now :
 -----------------------------------------------------------------------------
  energy-cutoff  :      600.00
  volume of cell :      171.92
      direct lattice vectors                 reciprocal lattice vectors
     4.731580088 -2.866487090  0.000894878     0.105662202 -0.174429531  0.056798841
     4.731580088  2.866487090  0.000894878     0.105692044  0.174429531 -0.100986501
     1.325075258  2.866487090  6.337974917    -0.000029842 -0.000000000  0.157785342
  length of vectors
     5.532142367  5.532142367  7.081136824     0.211698537  0.227584584  0.157785345

VASP's OUTCAR for polymorph S637, relaxed in r2SCAN+rVV10
  FREE ENERGIE OF THE ION-ELECTRON SYSTEM (eV)
  ---------------------------------------------------
  free  energy   TOTEN  =      -128.57554028 eV
  energy  without entropy=     -128.57554028  energy(sigma->0) =     -128.57554028
  in kB      -4.04912    -3.93830    -3.61536     0.00000     0.00000     0.09097
  external pressure =       -3.87 kB  Pullay stress =        0.00 kB
 VOLUME and BASIS-vectors are now :
 -----------------------------------------------------------------------------
  energy-cutoff  :      600.00
  volume of cell :      171.63
      direct lattice vectors                 reciprocal lattice vectors
     4.728313079 -2.866427803 -0.032189754     0.105053043 -0.174433139 -0.101781513
     4.728313079  2.866427803 -0.032189754     0.106128238  0.174433139  0.056152462
     1.366067301 -2.866427803  6.322459854     0.001075194  0.000000000  0.157933974
  length of vectors
     5.529411281  5.529411281  7.075029811     0.227645642  0.211762182  0.157937634
